# A search for the first reaction for F3-1: Ru5W3O20

Its self-consistent runs, the preliminary ones and those for corrections included. Energies and band edges depend on the cutoff and k-points, and different programs and functionals share no zero
| Program | Functional | Cutoff (eV) | Cell | Å³/atom | k-points | Energy (eV) | Pressure (GPa) | Largest force (eV/Å) |
| --- | --- | --- | --- | --- | --- | --- | --- | --- |
| VASP | r2scan+rvv10 (spin) | 500 | Ru4O10 | 10.544 | 13 | −171.80389 |  | 0.5710 |
| VASP | r2scan+rvv10 | 600 | Ru4O10 | 10.347 | 18 | −171.86504 | 0.039 | 0.0217 |
| VASP | r2scan+rvv10 (spin) | 500 | Ru4O10 | 10.347 | 31 | −171.81022 |  | 0.0680 |
| VASP | r2scan+rvv10 | 500 | Ru4O10 | 10.347 | 31 | −171.80957 |  | 0.0681 |
| VASP | r2scan+rvv10 (spin) | 500 | Ru4O10 | 10.347 | 31 | −172.20051 |  | 0.1795 |
| VASP | r2scan+rvv10 (spin) | 500 | Ru4O10 | 10.347 | 31 | −171.80950 |  | 0.0686 |
| VASP | r2scan+rvv10 (spin) | 500 | Ru4O10 | 10.347 | 31 | −171.90402 |  | 0.4392 |
| VASP | r2scan+rvv10 (spin) | 500 | Ru8O20 | 10.347 | 18 | −343.92293 |  | 0.3123 |
| VASP | r2scan+rvv10 (spin) | 600 | Ru4O10 | 10.450 | 18 | −172.28283 | 0.110 | 0.0060 |
| VASP | r2scan+rvv10 (spin) | 600 | Ru4O10 | 10.450 | 104 | −172.28425 | 0.040 | 0.0164 |
| VASP | r2scan+rvv10 (spin) | 500 | Ru2O4 | 10.396 | 15 | −80.16348 |  | 0.1386 |
| VASP | r2scan+rvv10 | 600 | Ru2O4 | 10.327 | 24 | −80.19025 | −0.016 | 0.0177 |
| VASP | r2scan+rvv10 (spin) | 500 | Ru2O4 | 10.327 | 33 | −80.16431 |  | 0.0301 |
| VASP | r2scan+rvv10 | 500 | Ru2O4 | 10.327 | 33 | −80.16432 |  | 0.0307 |
| VASP | r2scan+rvv10 (spin) | 500 | Ru2O4 | 10.327 | 33 | −80.23112 |  | 0.1119 |
| VASP | r2scan+rvv10 (spin) | 500 | Ru4O8 | 10.327 | 18 | −160.34612 |  | 0.3556 |
| VASP | r2scan+rvv10 (spin) | 500 | Ru4O8 | 10.327 | 32 | −160.32042 |  | 0.1980 |
| VASP | r2scan+rvv10 (spin) | 500 | Ru4O8 | 10.327 | 17 | −160.34830 |  | 0.3839 |
| VASP | r2scan+rvv10 (spin) | 600 | Ru4O8 | 10.333 | 13 | −160.41010 | 0.024 | 0.0029 |
| VASP | r2scan+rvv10 (spin) | 600 | Ru4O8 | 10.324 | 13 | −160.40806 | −0.024 | 0.0008 |
| VASP | r2scan+rvv10 (spin) | 600 | Ru2O4 | 10.422 | 24 | −80.24957 | 0.023 | 0.0257 |
| VASP | r2scan+rvv10 (spin) | 600 | Ru2O4 | 10.422 | 84 | −80.25477 | −0.007 | 0.0274 |
| VASP | r2scan+rvv10 (spin) | 500 | W8O24 | 13.453 | 10 | −637.95511 |  | 0.4422 |
| VASP | r2scan+rvv10 | 600 | W8O24 | 12.763 | 6 | −638.16627 | −0.045 | 0.0142 |
| VASP | r2scan+rvv10 | 600 | W8O24 | 12.763 | 26 | −638.22360 | −0.052 | 0.0675 |
| VASP | r2scan+rvv10 (spin) | 500 | O8 | 12.975 | 12 | −45.84282 |  | 0.6843 |
| VASP | r2scan+rvv10 (spin) | 600 | O8 | 16.454 | 12 | −46.56325 | 0.070 | 0.0352 |
| VASP | r2scan+rvv10 (spin) | 600 | O8 | 16.393 | 9 | −46.56359 | 0.007 | 0.0042 |
| VASP | r2scan+rvv10 | 500 | O8 | 16.393 | 9 | −40.87265 |  | 0.2181 |
| VASP | r2scan+rvv10 (spin) | 500 | O8 | 16.393 | 9 | −46.54343 |  | 0.1065 |
| VASP | r2scan+rvv10 (spin) | 500 | O8 | 16.393 | 9 | −46.54144 |  | 0.0978 |
| VASP | r2scan+rvv10 (spin) | 500 | O16 | 16.393 | 9 | −93.06972 |  | 0.0945 |
| VASP | r2scan+rvv10 (spin) | 500 | O16 | 16.393 | 10 | −93.08538 |  | 0.0902 |
| VASP | r2scan+rvv10 (spin) | 600 | O8 | 16.393 | 26 | −46.56325 | −0.108 | 0.0045 |
| VASP | r2scan+rvv10 (spin) | 500 | O8 | 12.975 | 24 | −45.84319 |  | 0.6848 |
| VASP | r2scan+rvv10 (spin) | 500 | O8 | 12.975 | 24 | −46.15198 |  | 0.6853 |
| VASP | r2scan+rvv10 (spin) | 500 | O16 | 12.975 | 22 | −92.15458 |  | 0.7489 |
| VASP | r2scan+rvv10 (spin) | 500 | Ti12O22 | 11.303 | 9 | −418.85094 |  | 0.6319 |
| VASP | r2scan+rvv10 (spin) | 600 | Ti12O22 | 11.242 | 9 | −419.09892 | 0.030 | 0.0297 |
| VASP | r2scan+rvv10 | 500 | Ti12O22 | 11.242 | 14 | −418.87464 |  | 0.2488 |
| VASP | r2scan+rvv10 (spin) | 500 | Ti12O22 | 11.242 | 14 | −418.97996 |  | 0.0702 |
| VASP | r2scan+rvv10 (spin) | 500 | Ti12O22 | 11.242 | 14 | −418.98081 |  | 0.0982 |
| VASP | r2scan+rvv10 (spin) | 500 | Ti12O22 | 11.242 | 14 | −418.98082 |  | 0.0890 |
| VASP | r2scan+rvv10 (spin) | 500 | Ti12O22 | 11.242 | 14 | −418.98077 |  | 0.0833 |
| VASP | r2scan+rvv10 (spin) | 500 | Ti12O22 | 11.242 | 14 | −418.97996 |  | 0.0703 |
| VASP | r2scan+rvv10 (spin) | 500 | Ti12O22 | 11.242 | 14 | −418.97996 |  | 0.0708 |
| VASP | r2scan+rvv10 (spin) | 500 | Ti12O22 | 11.242 | 14 | −418.97996 |  | 0.0696 |
| VASP | r2scan+rvv10 (spin) | 600 | Ti12O22 | 11.242 | 48 | −419.09692 | 0.036 | 0.0789 |
| VASP | r2scan+rvv10 (spin) | 500 | Ti4O8 | 10.222 | 16 | −146.40333 |  | 0.0331 |
| VASP | r2scan+rvv10 | 600 | Ti4O8 | 10.145 | 12 | −146.45188 | 0.024 | 0.0081 |
| VASP | r2scan+rvv10 | 600 | Ti4O8 | 10.145 | 39 | −146.45347 | 0.033 | 0.0082 |
| VASP | r2scan+rvv10 (spin) | 500 | Ti8O16 | 10.725 | 8 | −292.72989 |  | 0.1148 |
| VASP | r2scan+rvv10 | 600 | Ti8O16 | 10.644 | 8 | −292.81670 | 0.090 | 0.0225 |
| VASP | r2scan+rvv10 | 600 | Ti8O16 | 10.644 | 24 | −292.81963 | 0.085 | 0.0212 |
| VASP | r2scan+rvv10 (spin) | 500 | Ti2O4 | 10.403 | 15 | −73.14892 |  | 0.0108 |
| VASP | r2scan+rvv10 | 600 | Ti2O4 | 10.331 | 12 | −73.17050 | 0.100 | 0.0048 |
| VASP | r2scan+rvv10 | 600 | Ti2O4 | 10.331 | 42 | −73.17343 | 0.074 | 0.0068 |
| VASP | r2scan+rvv10 (spin) | 500 | Ti2W4O16 | 11.801 | 9 | −390.62918 |  | 0.2613 |
| VASP | r2scan+rvv10 | 600 | Ti2W4O16 | 11.573 | 8 | −390.73423 | 0.034 | 0.0118 |
| VASP | r2scan+rvv10 | 600 | Ti2W4O16 | 11.573 | 28 | −390.73456 | −0.000 | 0.0116 |
| VASP | r2scan+rvv10 (spin) | 500 | Ti12W8O48 | 16.571 | 4 | −1067.60950 |  | 0.1791 |
| VASP | r2scan+rvv10 | 600 | Ti12W8O48 | 16.129 | 3 | −1068.08093 | 0.014 | 0.0194 |
| VASP | r2scan+rvv10 | 600 | Ti12W8O48 | 16.129 | 10 | −1068.08113 | −0.002 | 0.0160 |
